# A pull to the peak of the stress for S2: GdMnSbO5

Its self-consistent runs, the preliminary ones and those for corrections included. Energies and band edges depend on the cutoff and k-points, and different programs and functionals share no zero. A gap that is reported also takes in k-points off these meshes
| Program | Functional | Cutoff (eV) | Cell | Å³/atom | k-points | Energy (eV) | Band edges on its mesh (eV) | Pressure (GPa) | Largest force (eV/Å) |
| --- | --- | --- | --- | --- | --- | --- | --- | --- | --- |
| Our DFT code | r2scan+rvv10 (spin) | 500 | Gd4Mn4Sb4O20 | 12.129 | 14 | −90367.83399 | 12.3191 13.6322 | −0.520 | 0.0596 |
| Our DFT code | r2scan+rvv10 (spin) | 500 | Gd4Mn4Sb4O20 | 12.091 | 14 | −90367.83750 | 12.4006 13.7050 | −0.003 | 0.0035 |
| Our DFT code | r2scan+rvv10 (spin) | 500 | Gd4Mn4Sb4O20 | 12.091 | 38 | −90367.83763 | 12.4024 13.7050 | −0.003 | 0.0035 |
| Our DFT code | r2scan+rvv10 (spin) | 500 | Gd4Mn4Sb4O20 | 12.144 | 20 | −90367.80948 | 12.2992 13.5928 | −0.715 | 0.0025 |
| Our DFT code | r2scan+rvv10 (spin) | 500 | Gd4Mn4Sb4O20 | 12.278 | 20 | −90367.77908 | 12.0586 13.3602 | −2.396 | 0.0013 |
| Our DFT code | r2scan+rvv10 (spin) | 500 | Gd4Mn4Sb4O20 | 12.251 | 20 | −90367.78101 | 12.1112 13.3965 | −2.182 | 0.0017 |
| Our DFT code | r2scan+rvv10 (spin) | 500 | Gd4Mn4Sb4O20 | 12.148 | 20 | −90367.80950 | 12.2915 13.5852 | −0.773 | 0.0016 |
| Our DFT code | r2scan+rvv10 (spin) | 500 | Gd4Mn4Sb4O20 | 12.312 | 20 | −90367.41800 | 12.0167 13.2368 | −2.706 | 0.0011 |
| Our DFT code | r2scan+rvv10 (spin) | 500 | Gd4Mn4Sb4O20 | 12.320 | 20 | −90367.41817 | 12.0009 13.2220 | −2.818 | 0.0022 |
| Our DFT code | r2scan+rvv10 (spin) | 500 | Gd4Mn4Sb4O20 | 12.536 | 20 | −90366.31969 | 11.7533 12.7807 | −4.533 | 0.0077 |
| Our DFT code | r2scan+rvv10 (spin) | 500 | Gd4Mn4Sb4O20 | 12.559 | 20 | −90366.32090 | 11.7106 12.7406 | −4.839 | 0.0062 |
| Our DFT code | r2scan+rvv10 (spin) | 500 | Gd4Mn4Sb4O20 | 12.784 | 20 | −90364.86584 | 11.5094 12.3629 | −4.917 | 0.0067 |
| Our DFT code | r2scan+rvv10 (spin) | 500 | Gd4Mn4Sb4O20 | 12.784 | 32 | −90364.86581 | 11.5122 12.3629 | −4.917 | 0.0067 |
| Our DFT code | r2scan+rvv10 (spin) | 500 | Gd4Mn4Sb4O20 | 12.821 | 32 | −90364.86859 | 11.4495 12.3081 | −5.292 | 0.0104 |
| Our DFT code | r2scan+rvv10 (spin) | 500 | Gd4Mn4Sb4O20 | 13.069 | 32 | −90363.50977 | 11.1625 12.0118 | −4.132 | 0.0070 |
| Our DFT code | r2scan+rvv10 (spin) | 500 | Gd4Mn4Sb4O20 | 13.121 | 32 | −90363.51505 | 11.0859 11.9437 | −4.534 | 0.0088 |
| Our DFT code | r2scan+rvv10 (spin) | 500 | Gd4Mn4Sb4O20 | 13.132 | 32 | −90363.51535 | 11.0702 11.9294 | −4.607 | 0.0083 |
| Our DFT code | r2scan+rvv10 (spin) | 500 | Gd4Mn4Sb4O20 | 12.692 | 20 | −90365.60755 | 11.5722 12.5054 | −5.396 | 0.0086 |
| Our DFT code | r2scan+rvv10 (spin) | 500 | Gd4Mn4Sb4O20 | 12.692 | 32 | −90365.60766 | 11.5763 12.5054 | −5.396 | 0.0086 |
| Our DFT code | r2scan+rvv10 (spin) | 500 | Gd4Mn4Sb4O20 | 12.978 | 32 | −90364.16560 | 11.2642 12.1088 | −5.004 | 0.0043 |
| Our DFT code | r2scan+rvv10 (spin) | 500 | Gd4Mn4Sb4O20 | 12.626 | 20 | −90365.97268 | 11.6378 12.6192 | −5.190 | 0.0060 |
| Our DFT code | r2scan+rvv10 (spin) | 500 | Gd4Mn4Sb4O20 | 12.626 | 32 | −90365.97268 | 11.6424 12.6192 | −5.190 | 0.0061 |
